# A search for the first decomposition for F1-1: K2Ti3Al4SN8

Its self-consistent runs, the preliminary ones and those for corrections included. Energies and band edges depend on the cutoff and k-points, and different programs and functionals share no zero
| Program | Functional | Cutoff (eV) | Cell | Å³/atom | k-points | Energy (eV) | Pressure (GPa) | Largest force (eV/Å) |
| --- | --- | --- | --- | --- | --- | --- | --- | --- |
| VASP | r2scan+rvv10 (spin) | 500 | N4 | 22.291 | 15 | −36.05273 |  | 0.8849 |
| VASP | r2scan+rvv10 | 600 | N4 | 20.298 | 9 | −36.10098 | 0.019 | 0.0264 |
| VASP | r2scan+rvv10 | 600 | N4 | 20.013 | 9 | −36.10137 | 0.050 | 0.0315 |
| VASP | r2scan+rvv10 | 600 | N4 | 20.013 | 39 | −36.10162 | −0.013 | 0.0309 |
| VASP | r2scan+rvv10 (spin) | 500 | Al2N2 | 10.408 | 21 | −38.05245 |  | 0.0016 |
| VASP | r2scan+rvv10 | 600 | Al2N2 | 10.348 | 15 | −38.04971 | 0.057 | 0.0006 |
| VASP | r2scan+rvv10 | 600 | Al2N2 | 10.348 | 56 | −38.05494 | 0.065 | 0.0033 |
| VASP | r2scan+rvv10 (spin) | 500 | K2S1 | 33.554 | 8 | −27.95380 |  | 0.0000 |
| VASP | r2scan+rvv10 | 600 | K2S1 | 33.127 | 4 | −27.95543 | −0.007 | 0.0000 |
| VASP | r2scan+rvv10 | 600 | K2S1 | 33.127 | 16 | −27.95794 | 0.028 | 0.0000 |
| VASP | r2scan+rvv10 (spin) | 500 | Ti8N9 | 9.899 | 18 | −233.16408 |  | 0.4894 |
| VASP | r2scan+rvv10 | 600 | Ti8N9 | 9.785 | 31 | −233.29630 | 0.032 | 0.0178 |
| VASP | r2scan+rvv10 (spin) | 500 | Ti8N9 | 9.785 | 74 | −233.20697 |  | 0.0440 |
| VASP | r2scan+rvv10 | 500 | Ti8N9 | 9.785 | 74 | −233.20697 |  | 0.0424 |
| VASP | r2scan+rvv10 | 600 | Ti8N9 | 9.785 | 146 | −233.30367 | 0.005 | 0.0465 |
| VASP | r2scan+rvv10 (spin) | 500 | Ti10N11 | 9.830 | 19 | −289.10366 |  | 0.3773 |
| VASP | r2scan+rvv10 | 600 | Ti10N11 | 9.714 | 23 | −289.28866 | 0.073 | 0.0089 |
| VASP | r2scan+rvv10 (spin) | 500 | Ti10N11 | 9.714 | 62 | −289.14087 |  | 0.0609 |
| VASP | r2scan+rvv10 | 500 | Ti10N11 | 9.714 | 62 | −289.14087 |  | 0.0609 |
| VASP | r2scan+rvv10 | 600 | Ti10N11 | 9.714 | 122 | −289.24533 | 0.063 | 0.0514 |
| VASP | r2scan+rvv10 (spin) | 500 | Ti1N1 | 9.537 | 16 | −27.94868 |  | 0.0000 |
| VASP | r2scan+rvv10 | 600 | Ti1N1 | 9.415 | 47 | −27.94962 | 0.176 | 0.0000 |
| VASP | r2scan+rvv10 (spin) | 500 | Ti1N1 | 9.415 | 84 | −27.94027 |  | 0.0000 |
| VASP | r2scan+rvv10 | 500 | Ti1N1 | 9.415 | 84 | −27.94027 |  | 0.0000 |
| VASP | r2scan+rvv10 | 600 | Ti1N1 | 9.415 | 195 | −27.94823 | 0.200 | 0.0000 |
| VASP | r2scan+rvv10 (spin) | 500 | Ti9N10 | 9.863 | 19 | −261.13747 |  | 0.4060 |
| VASP | r2scan+rvv10 | 600 | Ti9N10 | 9.748 | 31 | −261.31591 | 0.153 | 0.0110 |
| VASP | r2scan+rvv10 (spin) | 500 | Ti9N10 | 9.748 | 71 | −261.20587 |  | 0.0686 |
| VASP | r2scan+rvv10 | 500 | Ti9N10 | 9.748 | 71 | −261.20587 |  | 0.0682 |
| VASP | r2scan+rvv10 | 600 | Ti9N10 | 9.748 | 128 | −261.29892 | 0.051 | 0.0661 |
